# The removal of an element for S1: Ba5Mg4Br18

Its self-consistent runs, the preliminary ones and those for corrections included. Energies and band edges depend on the cutoff and k-points, and different programs and functionals share no zero
| Program | Functional | Cutoff (eV) | Cell | Å³/atom | k-points | Energy (eV) | Pressure (GPa) | Largest force (eV/Å) |
| --- | --- | --- | --- | --- | --- | --- | --- | --- |
| VASP | r2scan+rvv10 (spin) | 500 | Ba5Br18 | 37.235 | 5 | −408.18088 |  | 0.1020 |
| VASP | r2scan+rvv10 | 600 | Ba5Br18 | 35.927 | 16 | −408.34467 | 0.002 | 0.0023 |
| VASP | r2scan+rvv10 (spin) | 500 | Ba5Br18 | 37.306 | 5 | −402.14711 |  | 0.5829 |
| VASP | r2scan+rvv10 (spin) | 600 | Ba5Br18 | 34.884 | 7 | −405.90604 | −0.012 | 0.3904 |
| VASP | r2scan+rvv10 (spin) | 600 | Ba5Br18 | 34.909 | 8 | −406.78707 | −0.111 | 0.5198 |
| VASP | r2scan+rvv10 (spin) | 600 | Ba5Br18 | 35.461 | 10 | −407.73955 | −0.000 | 0.0385 |
| VASP | r2scan+rvv10 (spin) | 600 | Ba5Br18 | 35.519 | 8 | −407.74387 | −0.006 | 0.0056 |
| VASP | r2scan+rvv10 (spin) | 600 | Ba5Br18 | 35.512 | 8 | −407.74387 | −0.005 | 0.0063 |
| VASP | r2scan+rvv10 (spin) | 600 | Ba5Br18 | 35.509 | 10 | −407.74387 | −0.002 | 0.0023 |
| VASP | r2scan+rvv10 | 600 | Ba5Br18 | 35.911 | 34 | −408.31037 | −0.003 | 0.0082 |
| VASP | r2scan+rvv10 | 500 | Ba5Br18 | 35.509 | 10 | −407.41860 |  | 0.4484 |
| VASP | r2scan+rvv10 (spin) | 500 | Ba5Br18 | 35.509 | 10 | −407.72551 |  | 0.0043 |
| VASP | r2scan+rvv10 (spin) | 500 | Ba5Br18 | 35.509 | 10 | −407.72630 |  | 0.0317 |
| VASP | r2scan+rvv10 (spin) | 500 | Ba5Br18 | 35.509 | 10 | −407.72629 |  | 0.0336 |
| VASP | r2scan+rvv10 (spin) | 500 | Ba5Br18 | 35.509 | 10 | −407.72551 |  | 0.0055 |
| VASP | r2scan+rvv10 (spin) | 500 | Ba5Br18 | 35.509 | 10 | −407.72630 |  | 0.0332 |
| VASP | r2scan+rvv10 (spin) | 500 | Ba5Br18 | 35.509 | 10 | −407.72629 |  | 0.0325 |
| VASP | r2scan+rvv10 (spin) | 500 | Ba5Br18 | 35.509 | 10 | −407.72551 |  | 0.0038 |
| VASP | r2scan+rvv10 (spin) | 600 | Ba5Br18 | 35.482 | 16 | −407.74381 | 0.013 | 0.0083 |
| VASP | r2scan+rvv10 (spin) | 600 | Ba5Br18 | 35.536 | 16 | −407.74683 | 0.003 | 0.0042 |
| VASP | r2scan+rvv10 (spin) | 500 | Ba5Br18 | 37.306 | 13 | −402.13546 |  | 0.5933 |
| VASP | r2scan+rvv10 (spin) | 500 | Ba5Br18 | 37.306 | 13 | −401.98031 |  | 0.5984 |
| VASP | r2scan+rvv10 (spin) | 500 | Ba5Br18 | 37.306 | 13 | −401.93819 |  | 0.5979 |
| VASP | r2scan+rvv10 (spin) | 500 | Ba5Br18 | 37.306 | 13 | −401.99172 |  | 0.6023 |
| VASP | r2scan+rvv10 (spin) | 500 | Ba4Br8 | 34.482 | 6 | −244.60674 |  | 0.0300 |
| VASP | r2scan+rvv10 | 600 | Ba4Br8 | 33.643 | 6 | −244.63729 | 0.013 | 0.0059 |
| VASP | r2scan+rvv10 | 600 | Ba4Br8 | 33.643 | 16 | −244.64337 | 0.022 | 0.0074 |
| VASP | r2scan+rvv10 (spin) | 500 | Ba5Br18 | 41.809 | 5 | −407.63794 |  | 0.1878 |
| VASP | r2scan+rvv10 | 600 | Ba5Br18 | 35.847 | 3 | −408.15050 | −0.016 | 0.0194 |
| VASP | r2scan+rvv10 | 600 | Ba5Br18 | 35.798 | 3 | −408.15391 | 0.005 | 0.0044 |
| VASP | r2scan+rvv10 (spin) | 500 | Ba5Br18 | 35.536 | 6 | −407.72357 |  | 0.0445 |
| VASP | r2scan+rvv10 (spin) | 600 | Ba5Br18 | 35.490 | 6 | −407.74343 | 0.011 | 0.0214 |
| VASP | r2scan+rvv10 (spin) | 600 | Ba5Br18 | 35.536 | 16 | −407.74683 | 0.017 | 0.0056 |
